# Phonons of RbH2Au in DFT: KRb4Mg9Au4H27

Calculated with VASP (r²SCAN+rVV10) and phonopy.

## The displacements

| Run | Atom | Displacement (Å) | Energy above the undisplaced cell (meV) | Restoring force over displacement (eV/Å²) | Electronic steps |
| --- | --- | --- | --- | --- | --- |
| 1 | Rb 1 | −0.0109 0.0109 0.0128 | 0.32 | 2.105 | 13 |
| 2 | Au 17 | −0.0129 0.0000 0.0152 | 1.52 | 8.127 | 13 |
| 3 | H 33 | −0.0129 0.0000 0.0152 | 0.69 | 3.967 | 13 |
| 4 | H 33 | 0.0129 0.0000 −0.0152 | 0.70 | 3.996 | 13 |
| 5 | Rb 1 | 0.0109 −0.0109 −0.0128 | 0.32 | 2.114 | 13 |
| 6 | Au 17 | 0.0129 0.0000 −0.0152 | 1.52 | 8.129 | 13 |

## The run that the report quotes

```
DAV:   7    -0.117279157376E+04   -0.15090E-03   -0.18401E-03  9304   0.183E-01    0.254E-01
DAV:   8    -0.117279159096E+04   -0.17206E-04   -0.71661E-04  9312   0.124E-01    0.324E-01
DAV:   9    -0.117279160944E+04   -0.18481E-04   -0.27820E-04  7848   0.658E-02    0.101E-01
DAV:  10    -0.117279162523E+04   -0.15783E-04   -0.12174E-04  7304   0.504E-02    0.163E-01
DAV:  11    -0.117279162901E+04   -0.37882E-05   -0.46252E-05  4512   0.252E-02    0.382E-02
DAV:  12    -0.117279162969E+04   -0.67189E-06   -0.19481E-05  3576   0.170E-02    0.156E-02
DAV:  13    -0.117279162983E+04   -0.14037E-06   -0.91238E-06  3344   0.125E-02
   1 F= -.11727916E+04 E0= -.11727916E+04  d E =-.159941E-65
```

```
  FREE ENERGIE OF THE ION-ELECTRON SYSTEM (eV)
  ---------------------------------------------------
  free  energy   TOTEN  =     -1172.79162983 eV

  energy  without entropy=    -1172.79162983  energy(sigma->0) =    -1172.79162983
 POSITION                                       TOTAL-FORCE (eV/Angst)
 -----------------------------------------------------------------------------------
      4.32795      1.16592      0.00000        -0.000178      0.000066      0.000103
      1.16592      4.32795      3.72226        -0.079590     -0.053199      0.031792
      7.48998     -1.99611      3.72226         0.000340      0.000354      0.000135
      4.32795      1.16592      7.44452        -0.000028     -0.000081      0.000018
      7.48998      4.32795     -3.72226        -0.000072      0.000062     -0.000028
      4.32795      7.48998      0.00000        -0.000213     -0.000245     -0.000034
     10.65201      1.16592      0.00000         0.000235      0.000204      0.000109
      7.48998      4.32795      3.72226        -0.000024     -0.000058     -0.000030
     -1.16592      1.99611      3.72226        -0.081288     -0.056152      0.030334
     -4.32795      5.15814      7.44451        -0.000094      0.000152      0.000092
      1.99611     -1.16592      7.44451         0.000060      0.000001      0.000006
     -1.16592      1.99611     11.16677         0.000432      0.000437      0.000124
      1.99611      5.15814     -0.00000        -0.000120     -0.000155     -0.000053
     -1.16592      8.32017      3.72226         0.000031      0.000158     -0.000039
      5.15814      1.99611      3.72226         0.000064      0.000019     -0.000039
      1.99611      5.15814      7.44451         0.000329      0.000293      0.000100
      1.99611      1.16592      3.72226         0.001458     -0.001668      0.000135
     -1.16592      4.32795      7.44452        -0.000039      0.000090      0.000670
      5.15814     -1.99611      7.44452         0.000249     -0.000206      0.000451
      1.99611      1.16592     11.16678        -0.000192      0.000126      0.000145
      5.15814      4.32795      0.00000        -0.000067     -0.000151      0.000059
      1.99611      7.48999      3.72226         0.000259      0.000435     -0.000134
      8.32017      1.16592      3.72226         0.000302     -0.000078     -0.000137
      5.15814      4.32795      7.44452         0.000129      0.000056      0.000071
      1.16592      1.99611      0.00000        -0.000214      0.000261      0.000677
     -1.99611      5.15814      3.72226         0.001358     -0.001558      0.000161
      4.32795     -1.16592      3.72226        -0.000387      0.000338      0.000148
      1.16592      1.99611      7.44452         0.000083     -0.000026      0.000446
      4.32795      5.15814     -3.72226         0.000087      0.000586     -0.000131
      1.16592      8.32017      0.00000        -0.000238      0.000022      0.000067
      7.48999      1.99611      0.00000        -0.000032      0.000222      0.000077
      4.32795      5.15814      3.72226         0.000162      0.000113     -0.000128
      3.16203      3.16203      1.86113        -0.005299      0.000617      0.003636
      0.00000      6.32406      5.58339         0.000565      0.002309      0.001313
      6.32406      0.00000      5.58339        -0.000146      0.000139      0.000027
      3.16203      3.16203      9.30565        -0.000087     -0.000116     -0.000199
      0.00000     -0.00000      5.58339         0.000543     -0.002095      0.001822
     -3.16203      3.16203      9.30565         0.000088     -0.000167     -0.000084
      3.16203     -3.16203      9.30565        -0.001267      0.000554     -0.000643
      0.00000     -0.00000     13.02791        -0.000114     -0.000097     -0.000333
      3.16203      3.16203     -1.86113         0.000170     -0.000164     -0.000078
      0.00000      6.32406      1.86113         0.000603     -0.001994      0.001783
      6.32406      0.00000      1.86113        -0.000077     -0.000073     -0.000283
      3.16203      3.16203      5.58339        -0.001150      0.000556     -0.000662
      0.00000      0.00000      1.86113         0.000565      0.002087      0.001267
     -3.16203      3.16203      5.58339        -0.005707      0.000588      0.003833
      3.16203     -3.16203      5.58339        -0.000075     -0.000136     -0.000185
     -0.00000      0.00000      9.30565        -0.000131      0.000119      0.000021
     -0.01295      3.16203      3.73750         0.172657      0.107956     -0.066602
      3.16203      0.00000      0.00000        -0.000068      0.000067      0.000246
      3.16203     -0.00000      7.44452         0.000068     -0.000019      0.000123
      6.32406     -3.16203      3.72226        -0.000128     -0.000586     -0.000335
      3.16203      6.32406     -0.00000         0.000110      0.000161      0.000235
      6.32406      3.16203     -3.72226        -0.000187     -0.000033     -0.000125
      6.32406      3.16203      3.72226         0.000057      0.000148     -0.000124
      9.48609     -0.00000     -0.00000        -0.000235     -0.000271      0.000450
      0.00000      3.16203      0.00000        -0.000508      0.000007     -0.004531
     -3.16203      6.32406      3.72226        -0.000739      0.001116     -0.000378
      3.16203      0.00000      3.72226        -0.000571      0.000859     -0.000419
      0.00000      3.16203      7.44452        -0.000585      0.000156     -0.004516
      3.16203      6.32406     -3.72226        -0.000717     -0.000968     -0.000322
     -0.00000      9.48609     -0.00000         0.000202     -0.000126      0.000084
      6.32406      3.16203     -0.00000         0.000110      0.000032      0.000202
      3.16203      6.32406      3.72226        -0.000749     -0.001044     -0.000389
 -----------------------------------------------------------------------------------
    total drift:                                0.000455     -0.000118      0.000357
```

## Frequencies at the wave vectors that the supercell holds, in THz

(0.000, 0.000, 0.500): 0.58i 1.08 1.25 1.35 1.46 1.60 1.71 1.75 1.95 2.52 2.95 3.16 11.74 12.54 14.27 14.40 25.03 25.36 26.28 26.40 50.79 51.08 59.57 59.64

(0.000, 0.500, 0.000): 0.84 0.84 1.12 1.12 1.50 1.50 2.12 2.12 2.39 2.39 2.71 2.71 11.94 11.94 14.46 14.46 25.28 25.28 26.39 26.39 51.72 51.72 59.61 59.61

(0.500, 0.500, 0.500): 0.87 0.87 1.21 1.33 1.52 1.52 1.93 1.93 2.12 2.64 2.64 3.34 11.83 11.83 13.49 15.99 24.87 25.54 26.29 26.29 50.91 50.91 59.30 59.89
